# Thermal expansion and heat capacity: MnV3Pd2F21, polymorph S237

The nominal charges in MnV3Pd2F21 are Mn +2, V +5, Pd +2 and F -1.

Thermal expansion and heat capacity of polymorph S237, from harmonic phonons in the learned potential
| At 300 K | Value | Error bar | The bar covers |
| --- | --- | --- | --- |
| Volume expansion, first order (10⁻⁶/K) | 121.9 | ±42.0 | supercell, mesh and strain; the two theories |
| Volume expansion, quasi-harmonic over volume (10⁻⁶/K) | 163.9 | ±42.0 | the two theories; the fit's range |
| Grüneisen parameter, αBV/Cv | 0.64 | ±0.22 | supercell, mesh and strain; the two theories |
| Cp (J/(K mol of atoms)) | 20.41 | ±0.38 | supercell, mesh and strain; the expansion's bar |
| Vibrational entropy (J/(K mol of atoms)) | 24.29 | ±0.01 | supercell, mesh and strain |
| Static bulk modulus (GPa) | 12.3 | ±0.1 | supercell, mesh and strain |
| Bulk modulus, quasi-harmonic over volume (GPa) | 7.6 | ±0.1 | the fit's range |
| Cp (J/(g K)) | 0.672 | ±0.013 | supercell, mesh and strain; the expansion's bar |
| Debye temperature of the hot limit, from the mean square frequency (K) | 721 | not calculated | nothing |

Linear expansion of S237 at 300 K, to first order (10⁻⁶/K)
| Run | Along a | Along b | Along c | Least principal value | Middle | Greatest |
| --- | --- | --- | --- | --- | --- | --- |
| Main | 1.4 | 108.1 | 20.4 | −1.3 | 6.2 | 116.9 |
| Repeated with other settings | 6.7 | 105.5 | 20.3 | 3.6 | 5.8 | 113.1 |

Against temperature
| T (K) | Volume expansion, first order (10⁻⁶/K) | Volume expansion, quasi-harmonic over volume (10⁻⁶/K) | Cp, first order (J/(g K)) | Bulk modulus, quasi-harmonic over volume (GPa) |
| --- | --- | --- | --- | --- |
| 100 | 95.2 | 101.7 | 0.326 | 10.5 |
| 200 | 115.1 | 135.9 | 0.553 | 9.1 |
| 300 | 121.9 | 163.9 | 0.672 | 7.6 |

Sources of the error bar on the first-order volume expansion of S237, added in quadrature
| Source | Arithmetic | Change (10⁻⁶/K) |
| --- | --- | --- |
| supercell, mesh and strain | 122.49 − 121.88 | 0.61 |
| the two theories | 163.91 − 121.88 | 42.03 |

Limits and warnings
No bar covers anharmonicity beyond the quasi-harmonic level or the functional's error.
The potential has no spins, so magnetic order, its heat capacity and its coupling to the lattice are left out.
In S237 55% of the rms force at 600 K isn't harmonic, so its values at that temperature and above are rough.
For F in S237 42% of the rms force isn't harmonic at 300 K, so that element's motion is rough from there.
No separate long-range electric term is added to the phonons, so the splitting of longitudinal from transverse optical modes is missing at Γ and rough near it.
Values above room temperature assume that the phase survives.

Wall time and hardware
The relaxation and the phonons at rest, under strain and at each volume, with their tests, in the learned potential, for S237 (54 atoms in the cell): 147 s on one H100 and 20 CPU cores, both shared with up to five other calculations.


The route over volume fits a parabola to the phonons' free energy and entropy. On the same volumes, other polynomials give:
| T (K) | Fit | Volume expansion (10⁻⁶/K) | Bulk modulus (GPa) |
| --- | --- | --- | --- |
| 300 | Parabola, as above | 163.9 | 7.6 |
| 300 | Cubic | 128.0 | 9.4 |
| 300 | Quartic | 98.6 | 11.9 |
So these quasi-harmonic values hang on the fit's order, which no bar covers. The higher orders also follow the noise more, so they
  don't replace the parabola's.